# A pull to the peak of the stress for S1: RbYbAu3

Its self-consistent runs, the preliminary ones and those for corrections included. Energies and band edges depend on the cutoff and k-points, and different programs and functionals share no zero
| Program | Functional | Cutoff (eV) | Cell | Å³/atom | k-points | Energy (eV) | Pressure (GPa) | Largest force (eV/Å) |
| --- | --- | --- | --- | --- | --- | --- | --- | --- |
| Our DFT code | r2scan+rvv10 | 500 | Rb2Yb2Au6 | 25.342 | 36 | −113127.60247 | −0.014 | 0.0093 |
| Our DFT code | r2scan+rvv10 | 500 | Rb2Yb2Au6 | 25.342 | 80 | −113127.60184 | −0.007 | 0.0286 |
| Our DFT code | r2scan+rvv10 | 500 | Rb2Yb2Au6 | 25.452 | 60 | −113127.60026 | −0.360 | 0.0015 |
| Our DFT code | r2scan+rvv10 | 500 | Rb2Yb2Au6 | 25.712 | 60 | −113127.58693 | −0.984 | 0.0005 |
| Our DFT code | r2scan+rvv10 | 500 | Rb2Yb2Au6 | 25.703 | 60 | −113127.59437 | −0.730 | 0.0007 |
| Our DFT code | r2scan+rvv10 | 500 | Rb2Yb2Au6 | 25.383 | 60 | −113127.60105 | −0.168 | 0.0008 |
| Our DFT code | r2scan+rvv10 | 500 | Rb2Yb2Au6 | 25.387 | 60 | −113127.60105 | −0.177 | 0.0011 |
| Our DFT code | r2scan+rvv10 | 500 | Rb2Yb2Au6 | 25.500 | 60 | −113127.55377 | −0.363 | 0.0006 |
| Our DFT code | r2scan+rvv10 | 500 | Rb2Yb2Au6 | 25.465 | 60 | −113127.55385 | −0.301 | 0.0008 |
| Our DFT code | r2scan+rvv10 | 500 | Rb2Yb2Au6 | 25.458 | 60 | −113127.55385 | −0.281 | 0.0012 |
| Our DFT code | r2scan+rvv10 | 500 | Rb2Yb2Au6 | 25.428 | 60 | −113127.58899 | −0.309 | 0.0016 |
| Our DFT code | r2scan+rvv10 | 500 | Rb2Yb2Au6 | 25.437 | 60 | −113127.58902 | −0.338 | 0.0015 |
| Our DFT code | r2scan+rvv10 | 500 | Rb2Yb2Au6 | 25.484 | 60 | −113127.57080 | −0.422 | 0.0001 |
| Our DFT code | r2scan+rvv10 | 500 | Rb2Yb2Au6 | 25.466 | 60 | −113127.57081 | −0.385 | 0.0016 |
| Our DFT code | r2scan+rvv10 | 500 | Rb2Yb2Au6 | 25.461 | 60 | −113127.57080 | −0.372 | 0.0011 |
| Our DFT code | r2scan+rvv10 | 500 | Rb2Yb2Au6 | 25.483 | 60 | −113127.55382 | −0.341 | 0.0018 |
| Our DFT code | r2scan+rvv10 | 500 | Rb2Yb2Au6 | 25.464 | 60 | −113127.55385 | −0.298 | 0.0019 |
| Our DFT code | r2scan+rvv10 | 500 | Rb2Yb2Au6 | 25.456 | 60 | −113127.55385 | −0.279 | 0.0018 |
